# Searches of neighbouring compositions: SrMnAg2I8

DFT here is VASP in r²SCAN+rVV10. “The potential” is a learned interatomic potential.

SrMnAg3I9, as DFT relaxed it:
P1; a 8.703, b 9.208, c 12.699, α 101.9, β 90.4, γ 90.8
Sr 0.258 0.930 0.734
Sr 0.743 0.077 0.274
Mn 0.501 0.756 0.000
Mn 0.997 0.746 0.999
Ag 0.998 0.295 0.011
Ag 0.996 0.593 0.336
Ag 0.314 0.430 0.763
Ag 0.004 0.398 0.675
Ag 0.690 0.573 0.242
Ag 0.492 0.238 0.009
I 0.747 0.965 0.514
I 0.253 0.038 0.496
I 0.253 0.703 0.488
I 0.747 0.298 0.522
I 0.244 0.530 0.994
I 0.752 0.531 0.008
I 0.486 0.811 0.227
I 0.987 0.176 0.792
I 0.513 0.687 0.772
I 0.023 0.302 0.229
I 0.257 0.366 0.526
I 0.742 0.637 0.481
I 0.513 0.197 0.790
I 0.014 0.827 0.228
I 0.492 0.318 0.228
I 0.979 0.696 0.769
I 0.250 0.970 0.000
I 0.752 0.974 0.005
Sr has 7 I at 3.26–3.41 Å; Mn has 6 I at 2.83–3.05 Å; Ag has 3 or 4 I at 2.74–3.21 Å; I–I contacts of 2.96–3.06 Å.

The relaxation of SrMnAg3I9 on the coarser k-mesh, printed by the script:
step   energy/eV  volume/Å³  force/(eV/Å)  pressure/GPa  cycles
   1  -640.72755    988.069        0.2712         0.618      27
   2   -640.7873   1007.953        0.2002         0.257      19
   3  -640.85591   1005.287        0.1149         0.254      14
   4  -640.86697   1018.682        0.0772        -0.081      15
   5    -640.873   1016.755        0.0287        -0.019      13
   6  -641.02768   1016.755        0.2113        -0.075      25
   7  -641.04443    996.545        0.2095         0.222      16
   8  -641.12125    994.357        0.1356         0.143      14
   9  -641.16183    994.202         0.082         0.057      14
  10  -640.51217    994.202        0.9592         0.242      25
  11  -640.57331   1014.208        0.8358         -0.14      20
  12  -640.79051   1006.577        0.3145         0.089      14
  13  -640.85363   1016.398        0.2418         0.004      15
  14  -640.86375   1021.382        0.1298        -0.007      15
  15  -640.87035   1022.189        0.0459        -0.017      14
  16  -640.87229   1022.667        0.0328        -0.015      13
  17  -641.02342   1022.667        0.2047        -0.073      25
  18  -641.04615    1002.34        0.2091         0.209      13
  19  -641.12302    995.217        0.1364         0.186      15
  20  -641.15904    990.713         0.082         0.128      14
  21  -641.16578    995.985        0.0674             0      15
  22  -641.16975    996.564        0.0309        -0.037      15
  23  -640.31937    996.564        1.1983         0.178      54
  24  -640.42364   1016.615        1.1326        -0.187      27
  25  -640.70357   1014.532        0.5658        -0.096      15
  26  -640.79819   1006.842        0.4881         0.094      15
  27  -640.85361   1019.441        0.2075        -0.002      13
  28  -640.86451   1016.341        0.1405         0.037      13
  29   -640.8705   1019.114        0.0269         0.015      14
  30  -640.87174   1021.425        0.0289         0.004      14
  31  -641.02969   1021.425           0.2        -0.083      25
  32  -641.05155   1001.122        0.2038         0.209      16
  33  -641.13578    996.424        0.1219         0.141      15
  34  -641.16173     990.43        0.0675         0.107      14
  35  -641.16791    993.801        0.0451         0.013      14
  36  -641.16948    995.854        0.0324        -0.024      14

VASP's OSZICAR for SrMnAg3I9, on the final 3×3×2 k-mesh:
       N       E                     dE             d eps       ncg     rms          rms(c)
DAV:   1     0.301409906999E+04    0.30141E+04   -0.15548E+05 11130   0.170E+03
DAV:   2    -0.237594901086E+03   -0.32517E+04   -0.30868E+04 12840   0.751E+02
DAV:   3    -0.697340697329E+03   -0.45975E+03   -0.43669E+03 14055   0.263E+02
DAV:   4    -0.747416833811E+03   -0.50076E+02   -0.45910E+02 13095   0.712E+01
DAV:   5    -0.753535111122E+03   -0.61183E+01   -0.59145E+01 13350   0.233E+01
DAV:   6    -0.754223694973E+03   -0.68858E+00   -0.67346E+00 11250   0.683E+00    0.427E+01
DAV:   7    -0.642043766772E+03    0.11218E+03   -0.18895E+02 12150   0.951E+01    0.318E+01
DAV:   8    -0.641095327048E+03    0.94844E+00   -0.80176E+01 13170   0.987E+01    0.207E+01
DAV:   9    -0.640347226232E+03    0.74810E+00   -0.10239E+01 12705   0.273E+01    0.185E+01
DAV:  10    -0.640908888440E+03   -0.56166E+00   -0.81762E-01 13200   0.919E+00    0.154E+01
DAV:  11    -0.641113097183E+03   -0.20421E+00   -0.32911E+00 12675   0.281E+01    0.682E+00
DAV:  12    -0.640970435516E+03    0.14266E+00   -0.14747E+00 12900   0.986E+00    0.635E+00
DAV:  13    -0.641060760197E+03   -0.90325E-01   -0.21659E-01 13305   0.680E+00    0.481E+00
DAV:  14    -0.641173364193E+03   -0.11260E+00   -0.18596E-01 12570   0.857E+00    0.207E+00
DAV:  15    -0.641175682656E+03   -0.23185E-02   -0.40572E-02 13590   0.259E+00    0.112E+00
DAV:  16    -0.641170521149E+03    0.51615E-02   -0.25415E-02 12525   0.309E+00    0.568E-01
DAV:  17    -0.641170452005E+03    0.69144E-04   -0.77717E-03 13320   0.109E+00    0.245E-01
DAV:  18    -0.641169896911E+03    0.55509E-03   -0.16674E-03 12360   0.747E-01    0.130E-01
DAV:  19    -0.641169621469E+03    0.27544E-03   -0.71113E-04 13785   0.302E-01    0.116E-01
DAV:  20    -0.641169355086E+03    0.26638E-03   -0.31593E-04 11940   0.211E-01    0.899E-02
DAV:  21    -0.641169437189E+03   -0.82103E-04   -0.28868E-04 12630   0.186E-01    0.424E-02
DAV:  22    -0.641169458289E+03   -0.21100E-04   -0.26127E-05  7875   0.755E-02    0.320E-02
DAV:  23    -0.641169501145E+03   -0.42856E-04   -0.51792E-05  8550   0.766E-02    0.260E-02
DAV:  24    -0.641169504207E+03   -0.30618E-05   -0.19962E-05  6570   0.581E-02
   1 F= -.64116950E+03 E0= -.64116950E+03  d E =-.573895E-67  mag=    10.0004

Sr2MnAg3I11, as DFT relaxed it:
P1; a 4.470, b 10.754, c 13.149, α 100.9, β 91.0, γ 91.3
Sr 0.493 0.749 0.662
Sr 0.493 0.578 0.013
Mn 0.004 0.659 0.331
Ag 0.972 0.076 0.895
Ag 0.965 0.276 0.774
Ag 0.470 0.111 0.490
I 0.494 0.845 0.422
I 0.981 0.342 0.990
I 0.989 0.650 0.831
I 0.981 0.572 0.521
I 0.003 0.981 0.681
I 0.463 0.319 0.659
I 0.970 0.210 0.388
I 0.489 0.492 0.254
I 0.008 0.760 0.149
I 0.711 0.102 0.191
I 0.473 0.971 0.979
Sr has 7 I at 3.26–3.51 Å; Mn has 6 I at 2.81–3.16 Å; Ag has 4 I at 2.78–3.18 Å; I–I contacts of 2.84–3.04 Å.

The relaxation of Sr2MnAg3I11 on the coarser k-mesh, printed by the script:
step   energy/eV  volume/Å³  force/(eV/Å)  pressure/GPa  cycles
   1  -394.41338    609.848         0.208         0.543      22
   2  -394.42437    622.121        0.2061          0.16      18
   3  -394.44934    620.357        0.0261             0      18
   4  -394.44998    620.384        0.0137          0.01      17

VASP's OSZICAR for Sr2MnAg3I11, on the final 5×2×2 k-mesh:
       N       E                     dE             d eps       ncg     rms          rms(c)
DAV:   1     0.175911176168E+04    0.17591E+04   -0.85849E+04  7184   0.161E+03
DAV:   2    -0.141669039092E+03   -0.19008E+04   -0.17998E+04  8912   0.694E+02
DAV:   3    -0.426165997001E+03   -0.28450E+03   -0.27079E+03  9840   0.264E+02
DAV:   4    -0.454847825122E+03   -0.28682E+02   -0.26686E+02  9184   0.707E+01
DAV:   5    -0.458419466882E+03   -0.35716E+01   -0.34750E+01  9644   0.243E+01
DAV:   6    -0.458863600779E+03   -0.44413E+00   -0.43450E+00  8312   0.681E+00    0.330E+01
DAV:   7    -0.397628285080E+03    0.61235E+02   -0.13435E+02  8936   0.869E+01    0.377E+01
DAV:   8    -0.393810250157E+03    0.38180E+01   -0.57709E+01  9464   0.107E+02    0.191E+01
DAV:   9    -0.394283595448E+03   -0.47335E+00   -0.37824E+00  9336   0.118E+01    0.147E+01
DAV:  10    -0.394472817711E+03   -0.18922E+00   -0.16896E+00  9160   0.152E+01    0.835E+00
DAV:  11    -0.394334184791E+03    0.13863E+00   -0.24379E+00  9376   0.231E+01    0.381E+00
DAV:  12    -0.394442989179E+03   -0.10880E+00   -0.54192E-01  9084   0.482E+00    0.352E+00
DAV:  13    -0.394444617779E+03   -0.16286E-02   -0.22425E-02  9792   0.105E+00    0.329E+00
DAV:  14    -0.394448602031E+03   -0.39843E-02   -0.15474E-02  8672   0.152E+00    0.203E+00
DAV:  15    -0.394459317558E+03   -0.10716E-01   -0.44535E-02  9088   0.188E+00    0.861E-01
DAV:  16    -0.394459860034E+03   -0.54248E-03   -0.53351E-03  9200   0.675E-01    0.636E-01
DAV:  17    -0.394459093316E+03    0.76672E-03   -0.31368E-03  9288   0.978E-01    0.335E-01
DAV:  18    -0.394458823629E+03    0.26969E-03   -0.31715E-03  9336   0.124E+00    0.156E-01
DAV:  19    -0.394458652567E+03    0.17106E-03   -0.57372E-04  9740   0.410E-01    0.838E-02
DAV:  20    -0.394458517054E+03    0.13551E-03   -0.28783E-04  8912   0.247E-01    0.518E-02
DAV:  21    -0.394458452145E+03    0.64909E-04   -0.13385E-04  8760   0.777E-02    0.323E-02
DAV:  22    -0.394458472519E+03   -0.20374E-04   -0.18507E-05  5468   0.409E-02    0.299E-02
DAV:  23    -0.394458469853E+03    0.26662E-05   -0.17824E-05  5256   0.337E-02
   1 F= -.39445847E+03 E0= -.39445847E+03  d E =-.260569E-14  mag=     5.0004

Sr2MnAg2I10, as DFT relaxed it:
P-1; a 4.495, b 9.613, c 14.430, α 104.5, β 92.0, γ 102.6
Sr 2i 0.806 0.636 0.292
Mn 1f 0.500 0.000 0.500
Ag 2i 0.116 0.330 0.137
I 2i 0.982 0.996 0.362
I 2i 0.069 0.893 0.040
I 2i 0.655 0.321 0.540
I 2i 0.602 0.281 0.241
I 2i 0.284 0.627 0.124
Sr has 6 I at 3.22–3.30 Å; Mn has 6 I at 2.91–3.00 Å; Ag has 4 I at 2.80–2.85 Å; I–I contacts of 2.78 Å.

The relaxation of Sr2MnAg2I10 on the coarser k-mesh, printed by the script:
step   energy/eV  volume/Å³  force/(eV/Å)  pressure/GPa  cycles
   1  -350.72825    578.125        0.3722         0.481      31
   2  -350.73531     589.76        0.3708         0.271      15
   3   -350.7515    589.895         0.045         0.011      12
   4  -350.75199    587.287        0.0102         0.009      12
   5  -350.75142    584.781        0.0239         0.046      12
   6  -350.75154    584.871        0.0106          0.08      18
   7  -350.75184    588.097        0.0437         0.017      17
   8  -350.75206    586.305        0.0067         0.019      12

VASP's OSZICAR for Sr2MnAg2I10, on the final 5×3×2 k-mesh:
       N       E                     dE             d eps       ncg     rms          rms(c)
DAV:   1     0.139568377583E+04    0.13957E+04   -0.70267E+04  7908   0.157E+03
DAV:   2    -0.147639490799E+03   -0.15433E+04   -0.14602E+04 10420   0.651E+02
DAV:   3    -0.379973643631E+03   -0.23233E+03   -0.22383E+03 11008   0.238E+02
DAV:   4    -0.401247286744E+03   -0.21274E+02   -0.20288E+02  9944   0.633E+01
DAV:   5    -0.403719869261E+03   -0.24726E+01   -0.24246E+01 11144   0.227E+01
DAV:   6    -0.404018794288E+03   -0.29893E+00   -0.29369E+00  8696   0.611E+00    0.322E+01
DAV:   7    -0.352990440467E+03    0.51028E+02   -0.60513E+01 10072   0.834E+01    0.384E+01
DAV:   8    -0.349813926180E+03    0.31765E+01   -0.36919E+01 10568   0.987E+01    0.193E+01
DAV:   9    -0.350267761997E+03   -0.45384E+00   -0.33469E+00 10448   0.114E+01    0.151E+01
DAV:  10    -0.350717526632E+03   -0.44976E+00   -0.15954E+00  9808   0.142E+01    0.843E+00
DAV:  11    -0.350600598371E+03    0.11693E+00   -0.24753E+00 10312   0.244E+01    0.434E+00
DAV:  12    -0.350746741649E+03   -0.14614E+00   -0.53357E-01  9192   0.504E+00    0.345E+00
DAV:  13    -0.350750623668E+03   -0.38820E-02   -0.24570E-02 11056   0.109E+00    0.340E+00
DAV:  14    -0.350755836442E+03   -0.52128E-02   -0.16898E-02 10080   0.220E+00    0.274E+00
DAV:  15    -0.350772541392E+03   -0.16705E-01   -0.10755E-01 10352   0.481E+00    0.253E+00
DAV:  16    -0.350775798270E+03   -0.32569E-02   -0.23077E-02 10296   0.271E+00    0.138E+00
DAV:  17    -0.350773756668E+03    0.20416E-02   -0.80572E-03 10600   0.116E+00    0.723E-01
DAV:  18    -0.350773555879E+03    0.20079E-03   -0.26013E-03 10052   0.863E-01    0.584E-01
DAV:  19    -0.350772415839E+03    0.11400E-02   -0.25548E-03 10592   0.145E+00    0.228E-01
DAV:  20    -0.350771978839E+03    0.43700E-03   -0.14100E-03 10836   0.436E-01    0.178E-01
DAV:  21    -0.350771662409E+03    0.31643E-03   -0.23598E-04 10012   0.239E-01    0.109E-01
DAV:  22    -0.350771526483E+03    0.13593E-03   -0.28434E-04  9648   0.131E-01    0.651E-02
DAV:  23    -0.350771482211E+03    0.44271E-04   -0.54116E-05  8104   0.121E-01    0.586E-02
DAV:  24    -0.350771470725E+03    0.11486E-04   -0.27477E-05  6828   0.406E-02    0.614E-02
DAV:  25    -0.350771369505E+03    0.10122E-03   -0.11496E-04  9944   0.167E-01    0.706E-02
DAV:  26    -0.350771322957E+03    0.46548E-04   -0.11163E-04  9220   0.170E-01    0.612E-02
DAV:  27    -0.350771328994E+03   -0.60362E-05   -0.47110E-05  6592   0.284E-02    0.468E-02
DAV:  28    -0.350771323169E+03    0.58244E-05   -0.41175E-06  4824   0.863E-02    0.333E-02
DAV:  29    -0.350771319990E+03    0.31787E-05   -0.67699E-06  5336   0.545E-02
   1 F= -.35077132E+03 E0= -.35077132E+03  d E =-.185466E-27  mag=     5.0000

SrMn2Ag4I14, as DFT relaxed it:
P1; a 4.371, b 9.787, c 18.571, α 103.4, β 93.9, γ 92.9
Sr 0.068 0.458 0.157
Mn 0.023 0.909 0.857
Mn 0.545 0.707 0.996
Ag 0.486 0.092 0.735
Ag 0.295 0.755 0.590
Ag 0.118 0.866 0.260
Ag 0.744 0.211 0.330
I 0.558 0.219 0.183
I 0.565 0.983 0.964
I 0.451 0.800 0.743
I 0.240 0.455 0.537
I 0.526 0.433 0.020
I 0.684 0.137 0.601
I 0.243 0.077 0.383
I 0.001 0.631 0.886
I 0.038 0.181 0.832
I 0.793 0.850 0.517
I 0.085 0.801 0.103
I 0.961 0.497 0.402
I 0.555 0.418 0.686
I 0.616 0.664 0.270
Sr has 7 I at 3.29–3.72 Å; Mn has 6 I at 2.80–3.14 Å; Ag has 4 I at 2.71–3.04 Å; I–I contacts of 2.84–3.11 Å.

The relaxation of SrMn2Ag4I14 on the coarser k-mesh, printed by the script:
step   energy/eV  volume/Å³  force/(eV/Å)  pressure/GPa  cycles
   1  -479.49131     756.54        0.3022          0.54      26
   2  -479.50454     771.77        0.3068         0.233      15
   3  -479.53972    770.431        0.0453         0.031      15
   4  -479.54121    769.101        0.0231         0.017      14

VASP's OSZICAR for SrMn2Ag4I14, on the final 5×3×2 k-mesh:
       N       E                     dE             d eps       ncg     rms          rms(c)
DAV:   1     0.210282604194E+04    0.21028E+04   -0.11414E+05 13170   0.167E+03
DAV:   2    -0.212652203637E+03   -0.23155E+04   -0.21913E+04 15240   0.725E+02
DAV:   3    -0.524347321630E+03   -0.31170E+03   -0.29682E+03 16395   0.234E+02
DAV:   4    -0.556893185826E+03   -0.32546E+02   -0.30612E+02 15165   0.638E+01
DAV:   5    -0.560577529287E+03   -0.36843E+01   -0.35848E+01 16125   0.226E+01
DAV:   6    -0.561008498481E+03   -0.43097E+00   -0.42562E+00 12540   0.626E+00    0.409E+01
DAV:   7    -0.484861952270E+03    0.76147E+02   -0.14706E+02 14865   0.109E+02    0.528E+01
DAV:   8    -0.477273726372E+03    0.75882E+01   -0.53963E+01 15990   0.133E+02    0.249E+01
DAV:   9    -0.478499484441E+03   -0.12258E+01   -0.62669E+00 15375   0.147E+01    0.188E+01
DAV:  10    -0.479481484547E+03   -0.98200E+00   -0.23998E+00 14955   0.186E+01    0.108E+01
DAV:  11    -0.479485043228E+03   -0.35587E-02   -0.34103E+00 15930   0.283E+01    0.509E+00
DAV:  12    -0.479632153622E+03   -0.14711E+00   -0.75156E-01 14310   0.429E+00    0.428E+00
DAV:  13    -0.479646156966E+03   -0.14003E-01   -0.48116E-02 16650   0.136E+00    0.382E+00
DAV:  14    -0.479655633458E+03   -0.94765E-02   -0.10303E-01 14700   0.528E+00    0.164E+00
DAV:  15    -0.479661403068E+03   -0.57696E-02   -0.57050E-02 15855   0.120E+00    0.779E-01
DAV:  16    -0.479660610750E+03    0.79232E-03   -0.75114E-03 14610   0.111E+00    0.424E-01
DAV:  17    -0.479660442534E+03    0.16822E-03   -0.36234E-03 16215   0.521E-01    0.310E-01
DAV:  18    -0.479659606062E+03    0.83647E-03   -0.20319E-03 15330   0.106E+00    0.149E-01
DAV:  19    -0.479659439706E+03    0.16636E-03   -0.10648E-03 16260   0.225E-01    0.101E-01
DAV:  20    -0.479659140116E+03    0.29959E-03   -0.24981E-04 15225   0.247E-01    0.572E-02
DAV:  21    -0.479659089128E+03    0.50988E-04   -0.33302E-04 15840   0.178E-01    0.490E-02
DAV:  22    -0.479659071267E+03    0.17861E-04   -0.14275E-04 14220   0.857E-02    0.410E-02
DAV:  23    -0.479659072023E+03   -0.75589E-06   -0.21664E-05  9015   0.260E-02
   1 F= -.47965907E+03 E0= -.47965907E+03  d E =-.418381E-17  mag=    10.0038

AgI, as DFT relaxed it:
F-43m; a 6.525, b 6.525, c 6.525, α 90.0, β 90.0, γ 90.0
Ag 4a 0.000 0.000 0.000
I 4d 0.250 0.250 0.750
Ag has 4 I at 2.83 Å.

The relaxation of AgI on the coarser k-mesh, printed by the script:
step  energy/eV  volume/Å³  force/(eV/Å)  pressure/GPa  cycles
   1  -43.59226      71.17             0        -0.739       9
   2  -43.59584     69.756             0        -0.172      10
   3  -43.59611     69.461             0        -0.022      13

VASP's OSZICAR for AgI, on the final 6×6×6 k-mesh:
       N       E                     dE             d eps       ncg     rms          rms(c)
DAV:   1    -0.436088111932E+02   -0.43609E+02   -0.59052E-01  1136   0.765E+00    0.126E+00
DAV:   2    -0.435981529724E+02    0.10658E-01   -0.53531E-02  1520   0.387E+00    0.850E-01
DAV:   3    -0.435986098297E+02   -0.45686E-03   -0.41455E-03  1600   0.447E-01    0.432E-01
DAV:   4    -0.435986932866E+02   -0.83457E-04   -0.10087E-03  1440   0.516E-01    0.567E-02
DAV:   5    -0.435986713208E+02    0.21966E-04   -0.21577E-04  1472   0.254E-01    0.163E-02
DAV:   6    -0.435986786501E+02   -0.73293E-05   -0.16522E-05  1456   0.249E-02    0.796E-03
DAV:   7    -0.435986804395E+02   -0.17894E-05   -0.25277E-06  1616   0.167E-02    0.172E-03
DAV:   8    -0.435986796734E+02    0.76609E-06   -0.24877E-07  1168   0.285E-03    0.565E-04
DAV:   9    -0.435986798396E+02   -0.16615E-06   -0.24091E-08   896   0.170E-03
   1 F= -.43598680E+02 E0= -.43598680E+02  d E =-.174605E-11

The lowest states of the two searches for Sr2Mn2Ag3I15, in the potential:
group  atoms  Å³/atom  meV/atom
P1        22    35.84       0.0
P1        22    37.03       0.3
P1        22    36.85       0.6
P1        22    37.18       0.9
P1        44    37.24       1.5
P1        22    38.26       1.6
P1        22    38.22       2.8
P1        44    38.18       4.4
P1        44    37.83       4.9
P1        44    38.05       5.4
P1        44    37.81       6.1
P1        44    38.17       7.2

The lowest of them:
P1; a 4.388, b 13.296, c 13.759, α 83.8, β 81.2, γ 89.6
Sr 0.862 0.449 0.611
Sr 0.391 0.093 0.552
Mn 0.046 0.982 0.249
Mn 0.659 0.903 0.004
Ag 0.221 0.418 0.296
Ag 0.283 0.835 0.756
Ag 0.411 0.697 0.440
I 0.742 0.550 0.045
I 0.416 0.272 0.953
I 0.483 0.899 0.375
I 0.853 0.902 0.620
I 0.954 0.593 0.375
I 0.328 0.433 0.821
I 0.780 0.371 0.178
I 0.428 0.349 0.479
I 0.827 0.198 0.689
I 0.710 0.728 0.894
I 0.215 0.993 0.884
I 0.595 0.076 0.120
I 0.096 0.814 0.135
I 0.981 0.147 0.364
I 0.332 0.631 0.647
Sr has 8 I at 3.21–3.77 Å; Mn has 6 I at 2.84–3.03 Å; Ag has 4 or 6 I at 2.75–3.23 Å; I–I contacts of 2.72–2.99 Å.

The lowest states of the two searches for SrMn2Ag3I13, in the potential:
group  atoms  Å³/atom  meV/atom
P1        19    36.20       0.0
P1        38    36.03       1.3
P1        38    36.13       1.9
P1        38    35.69       2.3
P1        38    35.63       2.7
P1        38    35.70       2.8
P1        38    37.37       8.4
P1        38    37.55       8.7
P1        38    37.53       9.3
P1        38    37.34       9.8
P1        38    37.27       9.9
P1        38    37.55      11.0

The lowest of them:
P1; a 7.425, b 7.538, c 12.513, α 91.2, β 98.9, γ 96.0
Sr 0.027 0.607 0.696
Mn 0.468 0.498 0.496
Mn 0.931 0.391 0.333
Ag 0.246 0.929 0.386
Ag 0.717 0.065 0.608
Ag 0.694 0.841 0.208
I 0.024 0.486 0.993
I 0.400 0.974 0.069
I 0.657 0.975 0.929
I 0.969 0.993 0.785
I 0.129 0.291 0.537
I 0.320 0.463 0.883
I 0.273 0.581 0.293
I 0.373 0.824 0.600
I 0.594 0.183 0.396
I 0.632 0.402 0.705
I 0.716 0.488 0.141
I 0.809 0.698 0.450
I 0.014 0.077 0.226
Sr has 6 I at 3.19–3.37 Å; Mn has 6 I at 2.83–3.04 Å; Ag has 4 I at 2.76–3.25 Å; I–I contacts of 2.78–3.16 Å.

The lowest states of the two searches for Sr2MnAg3I11, in the potential:
group  atoms  Å³/atom  meV/atom
P1        17    35.87       0.0
P1        34    35.47       2.1
P1        17    35.41       2.3
P1        34    35.55       3.1
P1        34    35.63       3.4
P1        34    35.85       3.8
P1        17    37.20       6.6
P1        17    36.85       6.7
P1        34    35.99       6.8
P1        34    35.64       7.2
P1        34    37.65       7.4
P1        17    35.72       7.5

The lowest of them:
P1; a 4.445, b 10.699, c 13.092, α 101.5, β 90.9, γ 91.3
Sr 0.492 0.751 0.667
Sr 0.491 0.579 0.013
Mn 0.998 0.660 0.332
Ag 0.983 0.074 0.901
Ag 0.959 0.272 0.770
Ag 0.474 0.111 0.487
I 0.495 0.847 0.425
I 0.979 0.342 0.986
I 0.987 0.646 0.831
I 0.980 0.575 0.523
I 0.001 0.981 0.685
I 0.457 0.319 0.656
I 0.971 0.218 0.385
I 0.486 0.492 0.252
I 0.007 0.761 0.149
I 0.720 0.104 0.191
I 0.480 0.963 0.978
Sr has 7 I at 3.24–3.52 Å; Mn has 6 I at 2.82–3.13 Å; Ag has 4 I at 2.77–3.10 Å; I–I contacts of 2.79–3.06 Å.

The lowest states of the two searches for SrMnAg3I9, in the potential:
group  atoms  Å³/atom  meV/atom
P1        28    35.29       0.0
P1        28    34.84       2.4
P1        28    34.69       3.4
Pm        28    35.04       3.5
P1        28    35.07       3.8
P-1       28    35.70       4.5
P1        14    34.93       8.9
P1        14    36.15      11.5
P1        14    34.98      12.4
P1        28    34.44      13.3
P1        28    34.57      13.5
P1        14    34.66      14.5

The lowest of them:
P1; a 8.675, b 9.306, c 12.610, α 103.9, β 90.4, γ 90.3
Sr 0.257 0.918 0.735
Sr 0.746 0.087 0.273
Mn 0.504 0.760 0.999
Mn 0.994 0.747 0.998
Ag 0.004 0.308 0.011
Ag 0.005 0.601 0.333
Ag 0.334 0.421 0.760
Ag 0.999 0.386 0.681
Ag 0.678 0.580 0.239
Ag 0.466 0.244 0.013
I 0.746 0.971 0.513
I 0.254 0.026 0.498
I 0.264 0.703 0.480
I 0.737 0.295 0.531
I 0.247 0.533 0.991
I 0.752 0.533 0.007
I 0.487 0.826 0.229
I 0.987 0.167 0.794
I 0.516 0.680 0.767
I 0.024 0.306 0.228
I 0.251 0.344 0.531
I 0.747 0.653 0.474
I 0.512 0.183 0.794
I 0.015 0.834 0.229
I 0.492 0.326 0.233
I 0.980 0.689 0.766
I 0.249 0.968 0.001
I 0.753 0.973 0.004
Sr has 7 I at 3.25–3.44 Å; Mn has 6 I at 2.82–3.05 Å; Ag has 3 or 4 I at 2.71–3.15 Å; I–I contacts of 2.89–2.96 Å.

The lowest states of the two searches for SrMn2Ag4I14, in the potential:
group  atoms  Å³/atom  meV/atom
P1        21    36.03       0.0
P1        42    35.83       1.3
P1        42    35.98       1.8
P1        21    35.69       3.1
P1        21    35.80       3.2
P1        21    35.88       4.1
P1        21    35.50       4.4
P1        21    35.37       4.7
P1        63    35.39       5.8
P1        21    35.26       5.8
P1        42    35.21       6.3
P1        21    36.96       7.2

The lowest of them:
P1; a 4.308, b 9.792, c 18.542, α 103.6, β 93.9, γ 92.9
Sr 0.072 0.458 0.154
Mn 0.026 0.912 0.858
Mn 0.545 0.708 0.996
Ag 0.495 0.090 0.736
Ag 0.288 0.758 0.589
Ag 0.133 0.859 0.263
Ag 0.733 0.207 0.328
I 0.563 0.221 0.182
I 0.568 0.985 0.965
I 0.450 0.799 0.742
I 0.230 0.455 0.536
I 0.528 0.431 0.018
I 0.679 0.144 0.602
I 0.233 0.078 0.384
I 0.001 0.632 0.886
I 0.043 0.184 0.832
I 0.785 0.855 0.517
I 0.089 0.800 0.105
I 0.952 0.495 0.403
I 0.560 0.420 0.686
I 0.621 0.658 0.270
Sr has 7 I at 3.27–3.67 Å; Mn has 6 I at 2.82–3.13 Å; Ag has 4 I at 2.70–2.97 Å; I–I contacts of 2.78–3.14 Å.

The lowest states of the two searches for Sr2MnAg2I10, in the potential:
group  atoms  Å³/atom  meV/atom
P-1       15    38.54       0.0
P1        15    38.98       0.0
P-1       60    39.21       3.7
P-1       30    38.90       3.7
P-1       60    38.80       3.7
P-1       60    39.18       3.9
P1        30    39.24       3.9
P-1       30    38.91       3.9
P1        30    38.82       5.8
P1        15    38.37       5.9
P-1       15    38.01       6.9
P1        30    39.05       7.5

The lowest of them:
P1; a 4.484, b 9.584, c 14.332, α 104.5, β 92.0, γ 103.1
Sr 0.070 0.635 0.294
Sr 0.468 0.365 0.708
Mn 0.769 0.000 0.501
Ag 0.383 0.330 0.140
Ag 0.157 0.671 0.862
I 0.250 0.995 0.362
I 0.335 0.895 0.042
I 0.930 0.323 0.541
I 0.868 0.279 0.243
I 0.672 0.722 0.759
I 0.608 0.677 0.461
I 0.202 0.106 0.961
I 0.288 0.005 0.640
I 0.549 0.626 0.126
I 0.989 0.374 0.876
Sr has 6 I at 3.22–3.28 Å; Mn has 6 I at 2.91–3.00 Å; Ag has 4 I at 2.78–2.86 Å; I–I contacts of 2.73 Å.
